# A search for the first reaction for F1-1: AcV9Sn2

Its self-consistent runs, the preliminary ones and those for corrections included. Energies and band edges depend on the cutoff and k-points, and different programs and functionals share no zero
| Program | Functional | Cutoff (eV) | Cell | Å³/atom | k-points | Energy (eV) | Pressure (GPa) | Largest force (eV/Å) |
| --- | --- | --- | --- | --- | --- | --- | --- | --- |
| VASP | r2scan+rvv10 (spin) | 500 | Ac8Sn6 | 37.606 | 3 | −704.51500 |  | 0.1273 |
| VASP | r2scan+rvv10 | 600 | Ac8Sn6 | 37.617 | 4 | −704.68203 | 0.070 | 0.0132 |
| VASP | r2scan+rvv10 (spin) | 500 | Ac8Sn6 | 37.617 | 8 | −704.67000 |  | 0.0037 |
| VASP | r2scan+rvv10 | 500 | Ac8Sn6 | 37.617 | 8 | −704.67000 |  | 0.0048 |
| VASP | r2scan+rvv10 | 600 | Ac8Sn6 | 37.617 | 10 | −704.69534 | 0.110 | 0.0041 |
| VASP | r2scan+rvv10 (spin) | 500 | V6Sn2 | 15.079 | 8 | −144.33254 |  | 0.0000 |
| VASP | r2scan+rvv10 (spin) | 600 | V6Sn2 | 14.899 | 8 | −144.42422 | 0.236 | 0.0000 |
| VASP | r2scan+rvv10 | 500 | V6Sn2 | 14.899 | 19 | −144.35977 |  | 0.0000 |
| VASP | r2scan+rvv10 (spin) | 500 | V6Sn2 | 14.899 | 19 | −144.36343 |  | 0.0000 |
| VASP | r2scan+rvv10 (spin) | 500 | V6Sn2 | 14.899 | 35 | −144.37693 |  | 0.2932 |
| VASP | r2scan+rvv10 (spin) | 500 | V6Sn2 | 14.899 | 39 | −144.36349 |  | 0.0001 |
| VASP | r2scan+rvv10 (spin) | 500 | V12Sn4 | 14.899 | 24 | −288.70995 |  | 0.0297 |
| VASP | r2scan+rvv10 (spin) | 600 | V6Sn2 | 14.899 | 58 | −144.45953 | 0.385 | 0.0706 |
| VASP | r2scan+rvv10 (spin) | 600 | V6Sn2 | 14.899 | 58 | −144.46414 | 1.761 | 0.1404 |
| VASP | r2scan+rvv10 (spin) | 500 | Ac6Sn10 | 32.275 | 7 | −665.34091 |  | 0.1778 |
| VASP | r2scan+rvv10 | 600 | Ac6Sn10 | 31.615 | 8 | −665.42763 | 0.001 | 0.0221 |
| VASP | r2scan+rvv10 (spin) | 500 | Ac6Sn10 | 31.615 | 15 | −665.32729 |  | 0.0685 |
| VASP | r2scan+rvv10 | 500 | Ac6Sn10 | 31.615 | 15 | −665.32730 |  | 0.0717 |
| VASP | r2scan+rvv10 | 600 | Ac6Sn10 | 31.615 | 24 | −665.37135 | 0.133 | 0.0768 |
| VASP | r2scan+rvv10 | 600 | O1H2 | 650.000 | 1 | −15.06425 | −0.002 | 0.0013 |
| VASP | r2scan+rvv10 | 600 | O1H2 | 650.000 | 1 | −15.06426 | −0.002 | 0.0012 |
| VASP | r2scan+rvv10 (spin) | 500 | H24O12 | 7.553 | 6 | −189.25167 |  | 0.1471 |
| VASP | r2scan+rvv10 | 600 | H24O12 | 7.623 | 6 | −189.36404 | 0.038 | 0.0118 |
| VASP | r2scan+rvv10 | 600 | H24O12 | 7.623 | 16 | −189.36405 | −0.232 | 0.0119 |
| VASP | r2scan+rvv10 (spin) | 500 | H24O12 | 7.799 | 6 | −189.14530 |  | 0.1302 |
| VASP | r2scan+rvv10 | 600 | H24O12 | 7.701 | 6 | −189.29032 | 0.011 | 0.0062 |
| VASP | r2scan+rvv10 | 600 | H24O12 | 7.701 | 18 | −189.29003 | −0.193 | 0.0065 |
| VASP | r2scan+rvv10 (spin) | 500 | H8O4 | 6.227 | 12 | −63.04217 |  | 0.1829 |
| VASP | r2scan+rvv10 | 600 | H8O4 | 6.064 | 12 | −63.09340 | 0.126 | 0.0226 |
| VASP | r2scan+rvv10 | 600 | H8O4 | 6.064 | 40 | −63.09294 | −0.169 | 0.0225 |
| VASP | r2scan+rvv10 (spin) | 500 | V2H1 | 9.531 | 57 | −35.56801 |  | 0.0700 |
| VASP | r2scan+rvv10 | 600 | V2H1 | 9.401 | 78 | −35.59745 | 0.070 | 0.0061 |
| VASP | r2scan+rvv10 (spin) | 500 | V2H1 | 9.401 | 218 | −35.56214 |  | 0.0467 |
| VASP | r2scan+rvv10 | 500 | V2H1 | 9.401 | 218 | −35.56214 |  | 0.0448 |
| VASP | r2scan+rvv10 (spin) | 500 | V2H1 | 9.401 | 218 | −35.56214 |  | 0.0443 |
| VASP | r2scan+rvv10 (spin) | 500 | V4H2 | 9.401 | 109 | −71.12417 |  | 0.0467 |
| VASP | r2scan+rvv10 | 600 | V2H1 | 9.401 | 1037 | −35.59327 | 0.684 | 0.0472 |
| VASP | r2scan+rvv10 (spin) | 500 | Ac2O2H2 | 17.301 | 8 | −169.30390 |  | 0.1051 |
| VASP | r2scan+rvv10 | 600 | Ac2O2H2 | 17.550 | 8 | −169.31827 | 0.017 | 0.0235 |
| VASP | r2scan+rvv10 | 600 | Ac2O2H2 | 17.550 | 28 | −169.31917 | −0.004 | 0.0247 |
| VASP | r2scan+rvv10 (spin) | 500 | Ac2Sn2H2 | 23.738 | 12 | −196.98771 |  | 0.1493 |
| VASP | r2scan+rvv10 | 600 | Ac2Sn2H2 | 23.190 | 18 | −197.00919 | 0.008 | 0.0119 |
| VASP | r2scan+rvv10 (spin) | 500 | Ac2Sn2H2 | 23.190 | 42 | −197.00908 |  | 0.0632 |
| VASP | r2scan+rvv10 | 500 | Ac2Sn2H2 | 23.190 | 42 | −197.00908 |  | 0.0654 |
| VASP | r2scan+rvv10 | 600 | Ac2Sn2H2 | 23.190 | 70 | −197.02364 | −0.034 | 0.0597 |
| VASP | r2scan+rvv10 (spin) | 500 | V8H2 | 11.207 | 9 | −134.20415 |  | 0.1114 |
| VASP | r2scan+rvv10 | 600 | V8H2 | 11.043 | 13 | −134.35289 | 0.063 | 0.0006 |
| VASP | r2scan+rvv10 (spin) | 500 | V8H2 | 11.043 | 30 | −134.20460 |  | 0.0179 |
| VASP | r2scan+rvv10 | 500 | V8H2 | 11.043 | 30 | −134.20460 |  | 0.0179 |
| VASP | r2scan+rvv10 (spin) | 500 | V8H2 | 11.043 | 46 | −134.20458 |  | 0.0183 |
| VASP | r2scan+rvv10 (spin) | 500 | V8H2 | 11.043 | 30 | −134.20460 |  | 0.0187 |
| VASP | r2scan+rvv10 | 600 | V8H2 | 11.043 | 59 | −134.32445 | 0.689 | 0.0229 |
| VASP | r2scan+rvv10 (spin) | 500 | Ac2Sn2O2 | 25.063 | 9 | −210.65463 |  | 0.0980 |
| VASP | r2scan+rvv10 (spin) | 600 | Ac2Sn2O2 | 25.233 | 12 | −210.85830 | −0.042 | 0.0115 |
| VASP | r2scan+rvv10 (spin) | 600 | Ac2Sn2O2 | 25.231 | 12 | −210.85830 | −0.039 | 0.0109 |
| VASP | r2scan+rvv10 (spin) | 500 | Ac2Sn2O2 | 25.233 | 30 | −210.86399 |  | 0.0335 |
| VASP | r2scan+rvv10 | 500 | Ac2Sn2O2 | 25.233 | 30 | −210.86399 |  | 0.0354 |
| VASP | r2scan+rvv10 | 600 | Ac2Sn2O2 | 25.233 | 40 | −210.87915 | −0.076 | 0.0385 |
| VASP | r2scan+rvv10 (spin) | 500 | V6Sn2H2 | 12.534 | 12 | −152.34465 |  | 0.1101 |
| VASP | r2scan+rvv10 | 600 | V6Sn2H2 | 12.323 | 16 | −152.52439 | 0.194 | 0.0160 |
| VASP | r2scan+rvv10 (spin) | 500 | V6Sn2H2 | 12.323 | 45 | −152.39857 |  | 0.0225 |
| VASP | r2scan+rvv10 | 500 | V6Sn2H2 | 12.323 | 45 | −152.39857 |  | 0.0217 |
| VASP | r2scan+rvv10 (spin) | 500 | V6Sn2H2 | 12.323 | 45 | −152.39850 |  | 0.0246 |
| VASP | r2scan+rvv10 (spin) | 500 | V6Sn2H2 | 12.323 | 45 | −152.39819 |  | 0.0396 |
| VASP | r2scan+rvv10 (spin) | 500 | V6Sn2H2 | 12.323 | 65 | −152.39571 |  | 0.0451 |
| VASP | r2scan+rvv10 (spin) | 500 | V6Sn2H2 | 12.323 | 45 | −152.39312 |  | 0.0543 |
| VASP | r2scan+rvv10 (spin) | 500 | V6Sn2H2 | 12.323 | 45 | −152.39862 |  | 0.0253 |
| VASP | r2scan+rvv10 (spin) | 600 | V6Sn2H2 | 12.323 | 75 | −152.50581 | 0.308 | 0.0207 |
